# More states and competing phases in DFT: KRbV3AgO9

DFT here is VASP in r²SCAN+rVV10.

S2, as DFT relaxed it:
P-1; a 8.719, b 8.756, c 13.134, α 81.3, β 80.8, γ 72.7
K 2i 0.181 0.485 0.914
K 2i 0.774 0.896 0.908
Rb 2i 0.447 0.551 0.256
Rb 2i 0.117 0.218 0.589
V 2i 0.085 0.760 0.124
V 2i 0.245 0.923 0.385
V 2i 0.246 0.586 0.546
V 2i 0.093 0.408 0.288
V 2i 0.419 0.083 0.778
V 2i 0.586 0.233 0.051
Ag 2i 0.850 0.150 0.258
Ag 2i 0.481 0.188 0.423
O 2i 0.061 0.040 0.373
O 2i 0.987 0.938 0.161
O 2i 0.276 0.303 0.313
O 2i 0.363 0.405 0.524
O 2i 0.374 0.916 0.263
O 2i 0.100 0.608 0.234
O 2i 0.954 0.429 0.405
O 2i 0.233 0.721 0.428
O 2i 0.027 0.324 0.206
O 2i 0.314 0.660 0.633
O 2i 0.329 0.984 0.470
O 2i 0.998 0.717 0.034
O 2i 0.399 0.338 0.038
O 2i 0.305 0.269 0.779
O 2i 0.712 0.235 0.928
O 2i 0.413 0.972 0.906
O 2i 0.344 0.697 0.862
O 2i 0.642 0.008 0.303
Rb has 8 or 9 O at 2.79–3.34 Å; K has 6 or 8 O at 2.61–3.02 Å; V has 4 O at 1.64–1.81 Å; Ag has 6 O at 2.33–2.49 Å.

The relaxation of S2 on the coarser k-mesh, printed by the script:
step   energy/eV  volume/Å³  force/(eV/Å)  pressure/GPa  cycles
   1   -708.9107    955.248        0.2145        -1.141      15
   2  -708.95264    936.267        0.2181        -0.423       5
   3  -708.96147    933.331        0.1882        -0.063      17
   4  -708.99542    937.515        0.1546         0.313      16
   5  -709.00582    940.975        0.0902        -0.198      15
   6  -709.01372    937.161        0.0433        -0.031      19
   7  -709.01508    936.879        0.0378         0.106      20
   8  -709.01618    939.156        0.0219          -0.1      27

VASP's OSZICAR for S2, on the final 3×3×2 k-mesh:
       N       E                     dE             d eps       ncg     rms          rms(c)
DAV:   1    -0.710083797778E+03   -0.71008E+03   -0.11833E+01 11970   0.271E+01    0.339E+01
DAV:   2    -0.710406387479E+03   -0.32259E+00   -0.47650E+00 12170   0.313E+01    0.229E+01
DAV:   3    -0.711353043154E+03   -0.94666E+00   -0.56397E+00 12100   0.416E+01    0.199E+01
DAV:   4    -0.709115169267E+03    0.22379E+01   -0.12115E+00 12320   0.172E+01    0.555E+00
DAV:   5    -0.709025201355E+03    0.89968E-01   -0.34416E-01 12430   0.601E+00    0.124E+00
DAV:   6    -0.709016491251E+03    0.87101E-02   -0.10572E-01 12800   0.280E+00    0.126E+00
DAV:   7    -0.709018213624E+03   -0.17224E-02   -0.21686E-02 12960   0.115E+00    0.583E-01
DAV:   8    -0.709018237123E+03   -0.23500E-04   -0.48525E-03 12990   0.560E-01    0.672E-01
DAV:   9    -0.709018356887E+03   -0.11976E-03   -0.23061E-03 12970   0.375E-01    0.359E-01
DAV:  10    -0.709018443709E+03   -0.86822E-04   -0.96647E-04 12700   0.275E-01    0.231E-01
DAV:  11    -0.709018459772E+03   -0.16063E-04   -0.42408E-04 10370   0.159E-01    0.242E-01
DAV:  12    -0.709018470330E+03   -0.10558E-04   -0.23390E-04  9470   0.984E-02    0.793E-02
DAV:  13    -0.709018482261E+03   -0.11931E-04   -0.10816E-04  8200   0.761E-02
   1 F= -.70901848E+03 E0= -.70901848E+03  d E =-.383138E-56

S3, as DFT relaxed it:
P-1; a 10.013, b 10.069, c 11.125, α 74.3, β 74.0, γ 61.8
K 2i 0.729 0.598 0.583
K 2i 0.314 0.014 0.585
Rb 2i 0.375 0.279 0.915
Rb 2i 0.064 0.955 0.257
V 2i 0.058 0.402 0.737
V 2i 0.071 0.725 0.574
V 2i 0.409 0.715 0.405
V 2i 0.273 0.937 0.935
V 2i 0.386 0.066 0.235
V 2i 0.273 0.607 0.103
Ag 2i 0.643 0.351 0.244
Ag 2i 0.007 0.315 0.079
O 2i 0.974 0.437 0.389
O 2i 0.108 0.638 0.228
O 2i 0.115 0.744 0.699
O 2i 0.784 0.742 0.313
O 2i 0.075 0.442 0.865
O 2i 0.072 0.118 0.474
O 2i 0.304 0.777 0.064
O 2i 0.449 0.961 0.889
O 2i 0.375 0.885 0.287
O 2i 0.234 0.690 0.447
O 2i 0.405 0.123 0.352
O 2i 0.130 0.090 0.987
O 2i 0.241 0.576 0.978
O 2i 0.448 0.736 0.531
O 2i 0.234 0.899 0.818
O 2i 0.552 0.571 0.342
O 2i 0.420 0.457 0.159
O 2i 0.232 0.194 0.176
Rb has 8 or 9 O at 2.80–3.31 Å; K has 6 or 8 O at 2.61–2.98 Å; V has 4 O at 1.64–1.80 Å; Ag has 6 O at 2.32–2.49 Å.

The relaxation of S3 on the coarser k-mesh, printed by the script:
step   energy/eV  volume/Å³  force/(eV/Å)  pressure/GPa  cycles
   1  -708.89804    955.019        0.2137        -1.146      16
   2  -708.93946    936.043        0.2184        -0.518      20
   3  -708.86028     930.39        0.2687         0.033      16
   4  -708.96545    935.674         0.222         0.513      23
   5   -708.9886    941.386        0.1108        -0.249      17
   6  -708.99175    935.964        0.0852        -0.082      19
   7  -708.99565    934.879        0.1177         0.243      27
   8  -708.98844    940.337        0.0927        -0.021      19
   9  -708.99818     941.27        0.0508        -0.216       5
  10   -709.0004    936.992        0.0333        -0.048       5

VASP's OSZICAR for S3, on the final 3×3×2 k-mesh:
       N       E                     dE             d eps       ncg     rms          rms(c)
DAV:   1    -0.711926264204E+03   -0.71193E+03   -0.15609E+01 12100   0.374E+01    0.198E+01
DAV:   2    -0.712509901023E+03   -0.58364E+00   -0.10692E+01 12300   0.508E+01    0.208E+01
DAV:   3    -0.709055831499E+03    0.34541E+01   -0.31656E+00 11700   0.338E+01    0.123E+01
DAV:   4    -0.709137128794E+03   -0.81297E-01   -0.12725E+00 12340   0.991E+00    0.544E+00
DAV:   5    -0.709034927189E+03    0.10220E+00   -0.45610E-01 12520   0.853E+00    0.200E+00
DAV:   6    -0.709000204258E+03    0.34723E-01   -0.98890E-02 12720   0.375E+00    0.229E+00
DAV:   7    -0.708999960871E+03    0.24339E-03   -0.27552E-02 12980   0.117E+00    0.602E-01
DAV:   8    -0.709000334935E+03   -0.37406E-03   -0.72559E-03 12580   0.639E-01    0.806E-01
DAV:   9    -0.709000301296E+03    0.33638E-04   -0.43280E-03 13000   0.421E-01    0.514E-01
DAV:  10    -0.709000466289E+03   -0.16499E-03   -0.15796E-03 12970   0.233E-01    0.300E-01
DAV:  11    -0.709000516610E+03   -0.50321E-04   -0.65975E-04 11600   0.173E-01    0.170E-01
DAV:  12    -0.709000550599E+03   -0.33988E-04   -0.30270E-04  9290   0.130E-01    0.259E-02
DAV:  13    -0.709000569649E+03   -0.19051E-04   -0.15736E-04  8610   0.105E-01    0.499E-02
DAV:  14    -0.709000579860E+03   -0.10210E-04   -0.72741E-05  6900   0.602E-02
   1 F= -.70900058E+03 E0= -.70900058E+03  d E =-.669250E-29

S5, as DFT relaxed it:
C2/c; a 14.028, b 10.360, c 13.165, α 90.0, β 101.0, γ 90.0
K 4e 0.500 0.853 0.250
K 4e 0.500 0.441 0.250
Rb 8f 0.334 0.947 0.567
V 8f 0.416 0.653 0.449
V 8f 0.755 0.168 0.713
V 8f 0.419 0.823 0.886
Ag 8f 0.832 0.850 0.588
O 8f 0.791 0.024 0.683
O 8f 0.877 0.007 0.467
O 8f 0.546 0.972 0.623
O 8f 0.688 0.247 0.600
O 8f 0.476 0.725 0.569
O 8f 0.638 0.762 0.740
O 8f 0.656 0.814 0.531
O 8f 0.690 0.161 0.804
O 8f 0.492 0.649 0.368
Rb has 9 O at 2.81–3.37 Å; K has 6 or 8 O at 2.62–2.92 Å; V has 4 O at 1.64–1.81 Å; Ag has 6 O at 2.33–2.47 Å.

The relaxation of S5 on the coarser k-mesh, printed by the script:
step   energy/eV  volume/Å³  force/(eV/Å)  pressure/GPa  cycles
   1   -708.8889    955.545        0.1618        -1.157      15
   2  -708.91565    936.558        0.1832        -0.486      22
   3  -708.86512    930.724        0.2315         0.077      19
   4  -708.96513    940.304        0.1625         0.229      18
   5  -708.98195    941.366        0.0505        -0.197      15
   6  -708.98431     936.96        0.0436        -0.009      18
   7  -708.98782    939.165        0.0228        -0.047      16

VASP's OSZICAR for S5, on the final 3×3×2 k-mesh:
       N       E                     dE             d eps       ncg     rms          rms(c)
DAV:   1    -0.709353692194E+03   -0.70935E+03   -0.11751E+01  9570   0.227E+01    0.868E+00
DAV:   2    -0.709463890369E+03   -0.11020E+00   -0.20819E+00  9795   0.193E+01    0.859E+00
DAV:   3    -0.708993756902E+03    0.47013E+00   -0.75061E-01  9870   0.125E+01    0.520E+00
DAV:   4    -0.709000155545E+03   -0.63986E-02   -0.22895E-01 10545   0.320E+00    0.114E+00
DAV:   5    -0.708991600164E+03    0.85554E-02   -0.48122E-02 10560   0.211E+00    0.892E-01
DAV:   6    -0.708990668908E+03    0.93126E-03   -0.18750E-02 10515   0.116E+00    0.597E-01
DAV:   7    -0.708990821149E+03   -0.15224E-03   -0.81290E-03 10560   0.666E-01    0.446E-01
DAV:   8    -0.708990751284E+03    0.69866E-04   -0.27666E-03 10515   0.392E-01    0.133E-01
DAV:   9    -0.708990939889E+03   -0.18861E-03   -0.13919E-03 10545   0.190E-01    0.265E-01
DAV:  10    -0.708990973882E+03   -0.33994E-04   -0.48941E-04  9390   0.123E-01    0.214E-01
DAV:  11    -0.708990979028E+03   -0.51455E-05   -0.23573E-04  7995   0.888E-02    0.135E-01
DAV:  12    -0.708990988835E+03   -0.98069E-05   -0.16116E-04  7335   0.971E-02
   1 F= -.70899099E+03 E0= -.70899099E+03  d E =-.644064E-46

S615, as DFT relaxed it:
P1; a 7.737, b 11.500, c 11.843, α 65.5, β 75.6, γ 71.5
K 0.116 0.100 0.359
K 0.882 0.899 0.641
K 0.020 0.388 0.775
K 0.976 0.611 0.226
Rb 0.673 0.400 0.423
Rb 0.639 0.611 0.900
Rb 0.357 0.389 0.102
Rb 0.324 0.599 0.578
V 0.611 0.138 0.358
V 0.719 0.870 0.960
V 0.882 0.325 0.126
V 0.441 0.694 0.189
V 0.280 0.129 0.041
V 0.387 0.861 0.642
V 0.557 0.306 0.812
V 0.116 0.674 0.875
V 0.957 0.146 0.696
V 0.041 0.853 0.304
V 0.218 0.329 0.466
V 0.779 0.670 0.534
Ag 0.182 0.896 0.966
Ag 0.802 0.104 0.041
Ag 0.406 0.101 0.732
Ag 0.590 0.896 0.271
O 0.553 0.686 0.296
O 0.781 0.330 0.014
O 0.812 0.887 0.064
O 0.513 0.116 0.261
O 0.354 0.987 0.150
O 0.954 0.006 0.216
O 0.868 0.473 0.118
O 0.470 0.545 0.194
O 0.535 0.789 0.034
O 0.449 0.238 0.439
O 0.774 0.239 0.277
O 0.197 0.765 0.209
O 0.215 0.669 0.987
O 0.443 0.313 0.706
O 0.486 0.884 0.738
O 0.189 0.111 0.937
O 0.044 0.993 0.784
O 0.643 0.012 0.853
O 0.530 0.454 0.806
O 0.131 0.527 0.883
O 0.224 0.760 0.725
O 0.120 0.240 0.111
O 0.464 0.210 0.967
O 0.878 0.759 0.889
O 0.899 0.653 0.640
O 0.097 0.346 0.361
O 0.136 0.850 0.415
O 0.862 0.149 0.585
O 0.708 0.998 0.457
O 0.289 0.001 0.544
O 0.222 0.475 0.454
O 0.777 0.524 0.546
O 0.866 0.760 0.374
O 0.800 0.234 0.791
O 0.132 0.239 0.626
O 0.548 0.761 0.561
Rb has 9 O at 2.80–3.30 Å; K has 6 or 8 O at 2.51–3.24 Å; V has 4 O at 1.62–1.82 Å; Ag has 5 O at 2.31–2.79 Å.

The relaxation of S615 on the coarser k-mesh, printed by the script:
step   energy/eV  volume/Å³  force/(eV/Å)  pressure/GPa  cycles
   1  -707.96702    914.882        0.2047        -1.214      15
   2  -707.98063    896.703        0.2164        -0.515      22
   3  -708.02605    892.847        0.2245         0.275      17
   4   -708.0521    904.072        0.1532         0.053      19
   5  -708.06722     903.83        0.1344        -0.161      24
   6    -708.064    898.641        0.0957         0.047      19
   7  -708.07437     898.08         0.117         0.088      24
   8  -708.07777    900.239        0.0551         0.033      17
   9  -708.07548     902.23         0.069        -0.007      16
  10  -708.08131    901.289        0.0363         0.025      18

VASP's OSZICAR for S615, on the final 3×3×2 k-mesh:
       N       E                     dE             d eps       ncg     rms          rms(c)
DAV:   1    -0.709028743234E+03   -0.70903E+03   -0.11099E+01 12120   0.248E+01    0.169E+01
DAV:   2    -0.709311836169E+03   -0.28309E+00   -0.40469E+00 11865   0.286E+01    0.148E+01
DAV:   3    -0.708162432343E+03    0.11494E+01   -0.16738E+00 11805   0.215E+01    0.113E+01
DAV:   4    -0.708134973779E+03    0.27459E-01   -0.52234E-01 12840   0.633E+00    0.148E+01
DAV:   5    -0.708084361051E+03    0.50613E-01   -0.16620E-01 12660   0.430E+00    0.826E-01
DAV:   6    -0.708081346203E+03    0.30148E-02   -0.37553E-02 13020   0.152E+00    0.188E+00
DAV:   7    -0.708081484908E+03   -0.13871E-03   -0.98919E-03 13110   0.624E-01    0.164E+00
DAV:   8    -0.708081561502E+03   -0.76594E-04   -0.28544E-03 13095   0.397E-01    0.252E-01
DAV:   9    -0.708081514791E+03    0.46711E-04   -0.14835E-03 13200   0.311E-01    0.195E-01
DAV:  10    -0.708081413138E+03    0.10165E-03   -0.79800E-04 13185   0.227E-01    0.208E-01
DAV:  11    -0.708081393729E+03    0.19409E-04   -0.46595E-04 12855   0.143E-01    0.129E-01
DAV:  12    -0.708081404681E+03   -0.10952E-04   -0.13190E-04  9315   0.744E-02
   1 F= -.70808140E+03 E0= -.70808140E+03  d E =-.892513E-72

S753, as DFT relaxed it:
Cc; a 11.147, b 15.615, c 5.676, α 90.0, β 110.5, γ 90.0
K 4a 0.542 0.386 0.843
Rb 4a 0.495 0.207 0.336
V 4a 0.755 0.219 0.080
V 4a 0.242 0.942 0.488
V 4a 0.800 0.900 0.130
Ag 4a 0.530 0.061 0.839
O 4a 0.598 0.208 0.926
O 4a 0.909 0.971 0.152
O 4a 0.296 0.181 0.578
O 4a 0.185 0.996 0.191
O 4a 0.183 0.154 0.975
O 4a 0.656 0.057 0.568
O 4a 0.342 0.340 0.420
O 4a 0.804 0.824 0.894
O 4a 0.402 0.944 0.596
Rb has 8 O at 2.74–3.24 Å; K has 9 O at 2.68–3.08 Å; V has 4 O at 1.62–1.81 Å; Ag has 5 O at 2.37–2.43 Å.

The relaxation of S753 on the coarser k-mesh, printed by the script:
step   energy/eV  volume/Å³  force/(eV/Å)  pressure/GPa  cycles
   1   -353.9257    472.243        0.2117          -1.2      16
   2  -353.94323    462.857        0.2168        -0.565      19
   3  -353.95196    459.053        0.1556         0.223      17
   4  -353.96917    464.538         0.085         0.054      16
   5  -353.97067    463.634         0.068        -0.042      17
   6  -353.97727    462.705        0.0286         0.001      20

VASP's OSZICAR for S753, on the final 5×3×3 k-mesh:
       N       E                     dE             d eps       ncg     rms          rms(c)
DAV:   1    -0.374009023947E+03   -0.37401E+03   -0.62197E+01  9984   0.879E+01    0.607E+01
DAV:   2    -0.422069053327E+03   -0.48060E+02   -0.30852E+02 10008   0.387E+02    0.482E+01
DAV:   3    -0.369228816133E+03    0.52840E+02   -0.74738E+01  9672   0.903E+01    0.292E+01
DAV:   4    -0.357469267711E+03    0.11760E+02   -0.17816E+01 10240   0.471E+01    0.193E+01
DAV:   5    -0.354066403767E+03    0.34029E+01   -0.93920E+00 10208   0.427E+01    0.114E+01
DAV:   6    -0.354640609374E+03   -0.57421E+00   -0.76219E+00  9880   0.356E+01    0.777E+00
DAV:   7    -0.354093265712E+03    0.54734E+00   -0.26797E+00  9800   0.207E+01    0.415E+00
DAV:   8    -0.353988324124E+03    0.10494E+00   -0.42644E-01 10064   0.735E+00    0.240E+00
DAV:   9    -0.353979921141E+03    0.84030E-02   -0.10284E-01  9896   0.266E+00    0.122E+00
DAV:  10    -0.353982026678E+03   -0.21055E-02   -0.32587E-02 10368   0.205E+00    0.479E-01
DAV:  11    -0.353978059404E+03    0.39673E-02   -0.85719E-03 10264   0.150E+00    0.218E-01
DAV:  12    -0.353977941877E+03    0.11753E-03   -0.40756E-03 10624   0.607E-01    0.141E-01
DAV:  13    -0.353978051507E+03   -0.10963E-03   -0.10351E-03 10400   0.409E-01    0.842E-02
DAV:  14    -0.353978097220E+03   -0.45712E-04   -0.45113E-04 10224   0.201E-01    0.650E-02
DAV:  15    -0.353978054959E+03    0.42261E-04   -0.21769E-04  9712   0.236E-01    0.397E-02
DAV:  16    -0.353978065784E+03   -0.10825E-04   -0.74129E-05  6912   0.142E-01    0.210E-02
DAV:  17    -0.353978055764E+03    0.10020E-04   -0.20629E-05  4720   0.897E-02    0.823E-03
DAV:  18    -0.353978056328E+03   -0.56370E-06   -0.16533E-05  4144   0.443E-02
   1 F= -.35397806E+03 E0= -.35397806E+03  d E =-.535862E-17

S2023, as DFT relaxed it:
Pm; a 6.427, b 3.291, c 9.745, α 90.0, β 100.6, γ 90.0
K 1a 0.265 0.000 0.644
Rb 1a 0.710 0.000 0.317
V 1b 0.460 0.500 0.956
V 1b 0.769 0.500 0.640
V 1b 0.189 0.500 0.272
Ag 1a 0.939 0.000 0.965
O 1a 0.554 0.000 0.022
O 1b 0.380 0.500 0.182
O 1b 0.200 0.500 0.898
O 1a 0.827 0.000 0.721
O 1b 0.557 0.500 0.810
O 1b 0.543 0.500 0.528
O 1a 0.195 0.000 0.354
O 1b 0.947 0.500 0.537
O 1b 0.965 0.500 0.155
Rb has 10 O at 2.81–3.07 Å; K has 10 O at 2.69–3.06 Å; V has 4 O at 1.63–1.83 Å; Ag has 6 O at 2.35–2.63 Å.

The relaxation of S2023 on the coarser k-mesh, printed by the script:
step   energy/eV  volume/Å³  force/(eV/Å)  pressure/GPa  cycles
   1  -176.67337    206.127        0.1838        -1.233      19
   2   -176.6797    202.023        0.1887        -0.313      20
   3  -176.68538    201.394        0.0869         0.516      18
   4  -176.69132    202.978        0.0398        -0.085      21
   5  -176.69162    202.551        0.0152        -0.043      22

VASP's OSZICAR for S2023, on the final 7×4×3 k-mesh:
       N       E                     dE             d eps       ncg     rms          rms(c)
DAV:   1    -0.203918942629E+03   -0.20392E+03   -0.25386E+01  9032   0.120E+02    0.921E+01
DAV:   2    -0.334460769989E+03   -0.13054E+03   -0.12908E+03  8520   0.675E+02    0.700E+01
DAV:   3    -0.233093969567E+03    0.10137E+03   -0.43560E+02  8704   0.168E+02    0.489E+01
DAV:   4    -0.198404506932E+03    0.34689E+02   -0.47458E+01  9064   0.951E+01    0.369E+01
DAV:   5    -0.185148602032E+03    0.13256E+02   -0.86085E+01  8896   0.113E+02    0.304E+01
DAV:   6    -0.181744145614E+03    0.34045E+01   -0.28760E+01  9232   0.862E+01    0.237E+01
DAV:   7    -0.178136848447E+03    0.36073E+01   -0.17814E+01  8880   0.687E+01    0.122E+01
DAV:   8    -0.177574398450E+03    0.56245E+00   -0.19484E+00  9152   0.210E+01    0.969E+00
DAV:   9    -0.177010745902E+03    0.56365E+00   -0.42416E+00  8728   0.441E+01    0.548E+00
DAV:  10    -0.176707723957E+03    0.30302E+00   -0.82815E-01  9088   0.167E+01    0.171E+00
DAV:  11    -0.176695827558E+03    0.11896E-01   -0.22236E-01  9336   0.515E+00    0.844E-01
DAV:  12    -0.176697338820E+03   -0.15113E-02   -0.63918E-02  9384   0.295E+00    0.711E-01
DAV:  13    -0.176698981863E+03   -0.16430E-02   -0.16690E-02  9304   0.171E+00    0.667E-01
DAV:  14    -0.176691862794E+03    0.71191E-02   -0.93645E-03  9344   0.205E+00    0.216E-01
DAV:  15    -0.176691837826E+03    0.24968E-04   -0.29966E-03  9424   0.547E-01    0.172E-01
DAV:  16    -0.176691681443E+03    0.15638E-03   -0.44209E-04  9512   0.256E-01    0.135E-01
DAV:  17    -0.176691301887E+03    0.37956E-03   -0.55403E-04  9144   0.462E-01    0.434E-02
DAV:  18    -0.176691292375E+03    0.95116E-05   -0.34022E-04  9464   0.177E-01    0.235E-02
DAV:  19    -0.176691295468E+03   -0.30927E-05   -0.31002E-05  7832   0.629E-02
   1 F= -.17669130E+03 E0= -.17669130E+03  d E =-.188112E-23

VAg3O4, as DFT relaxed it:
C2/c; a 9.856, b 4.974, c 10.181, α 90.0, β 115.2, γ 90.0
V 4e 0.500 0.036 0.250
Ag 8f 0.737 0.951 0.093
Ag 4a 0.500 0.500 0.000
O 8f 0.377 0.764 0.788
O 8f 0.406 0.833 0.102
V has 4 O at 1.72–1.73 Å; Ag has 4 O at 2.15–2.50 Å.

The relaxation of VAg3O4 on the coarser k-mesh, printed by the script:
step   energy/eV  volume/Å³  force/(eV/Å)  pressure/GPa  cycles
   1  -210.79682     230.95        0.3299        -2.154      10
   2  -210.82347    226.359        0.3245        -0.631      14
   3  -210.83978    225.456         0.062         0.079      12
   4  -210.84084     225.51        0.0259         0.153      13
   5  -210.84142    225.712        0.0146          0.01      14

VASP's OSZICAR for VAg3O4, on the final 5×5×3 k-mesh:
       N       E                     dE             d eps       ncg     rms          rms(c)
DAV:   1    -0.211239856820E+03   -0.21124E+03   -0.48514E+00 15064   0.248E+01    0.501E+00
DAV:   2    -0.211458343492E+03   -0.21849E+00   -0.19745E+00 15376   0.344E+01    0.678E+00
DAV:   3    -0.210837983913E+03    0.62036E+00   -0.79914E-01 16712   0.239E+01    0.107E+00
DAV:   4    -0.210842418967E+03   -0.44351E-02   -0.65215E-02 16272   0.197E+00    0.503E-01
DAV:   5    -0.210841686855E+03    0.73211E-03   -0.66952E-03 16160   0.987E-01    0.167E-01
DAV:   6    -0.210841500137E+03    0.18672E-03   -0.67461E-04 17008   0.423E-01    0.553E-02
DAV:   7    -0.210841513705E+03   -0.13569E-04   -0.87316E-05 14184   0.914E-02    0.276E-02
DAV:   8    -0.210841516376E+03   -0.26712E-05   -0.86145E-06  7592   0.506E-02
   1 F= -.21084152E+03 E0= -.21084152E+03  d E =-.207585E-17

V4Ag2O11, as DFT relaxed it:
C2/m; a 15.092, b 3.552, c 9.337, α 90.0, β 127.4, γ 90.0
V 4i 0.866 0.500 0.581
V 4i 0.648 0.500 0.149
Ag 4i 0.112 0.000 0.715
O 4i 0.002 0.500 0.697
O 4i 0.821 0.500 0.360
O 4i 0.679 0.500 0.013
O 2a 0.000 0.000 0.000
O 4i 0.656 0.000 0.217
O 4i 0.166 0.000 0.409
V has 5 O at 1.60–2.11 Å, not counting any longer bonds; Ag has 5 O at 2.31–2.36 Å.

The relaxation of V4Ag2O11 on the coarser k-mesh, printed by the script:
step   energy/eV  volume/Å³  force/(eV/Å)  pressure/GPa  cycles
   1  -200.81771    203.241        0.8861        -3.526      12
   2  -200.83741    199.189        0.8637        -2.446      14
   3  -200.87011    197.794        0.0477         0.652      14
   4  -200.87487    199.228        0.0859        -0.063      13
   5  -200.87527    198.826        0.0071         -0.06      15

VASP's OSZICAR for V4Ag2O11, on the final 7×3×3 k-mesh:
       N       E                     dE             d eps       ncg     rms          rms(c)
DAV:   1    -0.201338741645E+03   -0.20134E+03   -0.44150E+00 11400   0.295E+01    0.557E+00
DAV:   2    -0.201950610491E+03   -0.61187E+00   -0.23544E+00 12256   0.410E+01    0.951E+00
DAV:   3    -0.200864789969E+03    0.10858E+01   -0.91475E-01 11792   0.291E+01    0.953E-01
DAV:   4    -0.200875200105E+03   -0.10410E-01   -0.11708E-01 12720   0.307E+00    0.633E-01
DAV:   5    -0.200874768232E+03    0.43187E-03   -0.17467E-02 11920   0.244E+00    0.354E-01
DAV:   6    -0.200873960611E+03    0.80762E-03   -0.30477E-03 12480   0.107E+00    0.216E-01
DAV:   7    -0.200873297706E+03    0.66291E-03   -0.10245E-03 11968   0.713E-01    0.567E-02
DAV:   8    -0.200873315596E+03   -0.17890E-04   -0.36343E-04 12184   0.221E-01    0.568E-02
DAV:   9    -0.200873297199E+03    0.18397E-04   -0.26792E-05  7392   0.108E-01    0.337E-02
DAV:  10    -0.200873290549E+03    0.66495E-05   -0.22680E-05  7200   0.510E-02    0.122E-02
DAV:  11    -0.200873290676E+03   -0.12730E-06   -0.41808E-06  4664   0.425E-02
   1 F= -.20087329E+03 E0= -.20087329E+03  d E =-.172882E-69

KVO3, as DFT relaxed it:
Pbcm; a 5.114, b 10.578, c 5.612, α 90.0, β 90.0, γ 90.0
K 4d 0.062 0.896 0.750
V 4d 0.472 0.159 0.750
O 4d 0.399 0.518 0.750
O 4d 0.850 0.649 0.750
O 4c 0.587 0.250 0.000
K has 8 O at 2.69–3.05 Å; V has 4 O at 1.64–1.80 Å.

The relaxation of KVO3 on the coarser k-mesh, printed by the script:
step   energy/eV  volume/Å³  force/(eV/Å)  pressure/GPa  cycles
   1  -216.53101    313.256        0.6052        -2.614      12
   2  -216.55846    307.031        0.5983        -2.013      12
   3  -216.58873     301.54        0.0584         0.269      12
   4  -216.59528    303.943        0.1029           0.2      14
   5  -216.59737    303.601         0.007        -0.043      12

VASP's OSZICAR for KVO3, on the final 5×4×2 k-mesh:
       N       E                     dE             d eps       ncg     rms          rms(c)
DAV:   1    -0.217160517355E+03   -0.21716E+03   -0.38063E+00  6968   0.267E+01    0.589E+00
DAV:   2    -0.217344032712E+03   -0.18352E+00   -0.20704E+00  7240   0.354E+01    0.749E+00
DAV:   3    -0.216592611677E+03    0.75142E+00   -0.55094E-01  7064   0.220E+01    0.104E+00
DAV:   4    -0.216597736405E+03   -0.51247E-02   -0.10742E-01  7544   0.240E+00    0.377E-01
DAV:   5    -0.216597935526E+03   -0.19912E-03   -0.56964E-03  7544   0.712E-01    0.203E-01
DAV:   6    -0.216597802744E+03    0.13278E-03   -0.10986E-03  7408   0.432E-01    0.839E-02
DAV:   7    -0.216597790716E+03    0.12028E-04   -0.17427E-04  6392   0.127E-01    0.337E-02
DAV:   8    -0.216597784354E+03    0.63614E-05   -0.35281E-05  5024   0.103E-01    0.127E-02
DAV:   9    -0.216597783506E+03    0.84834E-06   -0.43647E-06  3360   0.512E-02
   1 F= -.21659778E+03 E0= -.21659778E+03  d E =-.485146E-51

VAgO3, as DFT relaxed it:
Cm; a 17.868, b 3.558, c 7.945, α 90.0, β 104.5, γ 90.0
V 2a 0.679 0.000 0.561
V 2a 0.627 0.500 0.224
V 2a 0.820 0.500 0.436
V 2a 0.869 0.000 0.774
Ag 2a 0.746 0.000 0.041
Ag 2a 0.000 0.000 0.501
Ag 2a 0.547 0.000 0.863
Ag 2a 0.950 0.500 0.133
O 2a 0.847 0.500 0.710
O 2a 0.761 0.500 0.234
O 2a 0.591 0.000 0.594
O 2a 0.877 0.000 0.989
O 2a 0.650 0.000 0.283
O 2a 0.621 0.500 0.009
O 2a 0.689 0.500 0.492
O 2a 0.739 0.000 0.758
O 2a 0.808 0.000 0.498
O 2a 0.534 0.500 0.234
O 2a 0.962 0.000 0.764
O 2a 0.908 0.500 0.405
V has 5 O at 1.66–2.18 Å, not counting any longer bonds; Ag has 4 to 6 O at 2.22–2.48 Å.

The relaxation of VAgO3 on the coarser k-mesh, printed by the script:
step   energy/eV  volume/Å³  force/(eV/Å)  pressure/GPa  cycles
   1   -245.2705    248.927        0.5866        -3.143      11
   2  -245.32402    244.509        0.0504        -0.083      15
   3  -245.32441    244.435        0.0354         0.109      15
   4  -245.32481    244.462         0.005        -0.019      16

VASP's OSZICAR for VAgO3, on the final 7×3×3 k-mesh:
       N       E                     dE             d eps       ncg     rms          rms(c)
DAV:   1    -0.247117344156E+03   -0.24712E+03   -0.65812E+00 14640   0.356E+01    0.111E+01
DAV:   2    -0.250794135008E+03   -0.36768E+01   -0.13450E+01 14808   0.930E+01    0.163E+01
DAV:   3    -0.245502747798E+03    0.52914E+01   -0.33863E+00 14736   0.412E+01    0.429E+00
DAV:   4    -0.245345306244E+03    0.15744E+00   -0.64907E-01 15056   0.100E+01    0.167E+00
DAV:   5    -0.245328924999E+03    0.16381E-01   -0.16411E-01 14720   0.503E+00    0.864E-01
DAV:   6    -0.245324583965E+03    0.43410E-02   -0.43493E-02 14896   0.356E+00    0.508E-01
DAV:   7    -0.245322736810E+03    0.18472E-02   -0.94887E-03 15024   0.144E+00    0.301E-01
DAV:   8    -0.245322597167E+03    0.13964E-03   -0.32018E-03 14832   0.938E-01    0.179E-01
DAV:   9    -0.245322465819E+03    0.13135E-03   -0.77155E-04 14960   0.413E-01    0.114E-01
DAV:  10    -0.245322317064E+03    0.14876E-03   -0.29303E-04 14560   0.333E-01    0.313E-02
DAV:  11    -0.245322320887E+03   -0.38231E-05   -0.12391E-04 13768   0.104E-01    0.135E-02
DAV:  12    -0.245322324705E+03   -0.38174E-05   -0.59777E-06  6616   0.505E-02
   1 F= -.24532232E+03 E0= -.24532232E+03  d E =-.786777E-14

Rb3V5O14, as DFT relaxed it:
P31m; a 8.663, b 8.663, c 5.145, α 90.0, β 90.0, γ 120.0
Rb 3c 0.385 0.000 0.829
V 3c 0.230 0.230 0.326
V 2b 0.333 0.667 0.345
O 6d 0.540 0.831 0.458
O 3c 0.168 0.000 0.387
O 3c 0.255 0.255 0.018
O 2b 0.333 0.667 0.029
Rb has 11 O at 2.88–3.43 Å; V has 4 or 5 O at 1.60–1.91 Å, not counting any longer bonds.

The relaxation of Rb3V5O14 on the coarser k-mesh, printed by the script:
step   energy/eV  volume/Å³  force/(eV/Å)  pressure/GPa  cycles
   1  -264.14669    348.159        0.8315        -2.703      14
   2  -264.18443    341.381        0.7791        -2.005      19
   3  -264.22156    336.032        0.3747        -0.843      30
   4  -264.22954    334.376        0.0096        -0.024      21

VASP's OSZICAR for Rb3V5O14, on the final 5×3×3 k-mesh:
       N       E                     dE             d eps       ncg     rms          rms(c)
DAV:   1    -0.274925405565E+03   -0.27493E+03   -0.32388E+01  4776   0.723E+01    0.455E+01
DAV:   2    -0.271921434335E+03    0.30040E+01   -0.36938E+01  5008   0.112E+02    0.359E+01
DAV:   3    -0.266102986142E+03    0.58184E+01   -0.13373E+01  4752   0.112E+02    0.211E+01
DAV:   4    -0.264362781515E+03    0.17402E+01   -0.21381E+00  4560   0.276E+01    0.409E+00
DAV:   5    -0.264293224098E+03    0.69557E-01   -0.49003E-01  4704   0.162E+01    0.223E+00
DAV:   6    -0.264227338723E+03    0.65885E-01   -0.10594E-01  4936   0.815E+00    0.475E-01
DAV:   7    -0.264228677295E+03   -0.13386E-02   -0.22325E-02  5016   0.140E+00    0.409E-01
DAV:   8    -0.264229008784E+03   -0.33149E-03   -0.45243E-03  5104   0.599E-01    0.322E-01
DAV:   9    -0.264229276449E+03   -0.26766E-03   -0.15649E-03  4952   0.483E-01    0.343E-01
DAV:  10    -0.264229349630E+03   -0.73182E-04   -0.93993E-04  5104   0.485E-01    0.888E-02
DAV:  11    -0.264229290207E+03    0.59423E-04   -0.30418E-04  5104   0.216E-01    0.348E-02
DAV:  12    -0.264229298332E+03   -0.81249E-05   -0.14650E-04  4104   0.124E-01    0.264E-02
DAV:  13    -0.264229301430E+03   -0.30981E-05   -0.40561E-05  3056   0.674E-02
   1 F= -.26422930E+03 E0= -.26422930E+03  d E =-.117618E-17

K3V5O14, as DFT relaxed it:
P31m; a 8.648, b 8.648, c 4.854, α 90.0, β 90.0, γ 120.0
K 3c 0.611 0.611 0.987
V 2b 0.667 0.333 0.463
V 3c 0.229 0.229 0.476
O 2b 0.667 0.333 0.798
O 3c 0.248 0.248 0.804
O 3c 0.831 0.831 0.404
O 6d 0.293 0.461 0.343
K has 10 O at 2.78–3.27 Å; V has 4 or 5 O at 1.60–1.91 Å, not counting any longer bonds.

The relaxation of K3V5O14 on the coarser k-mesh, printed by the script:
step   energy/eV  volume/Å³  force/(eV/Å)  pressure/GPa  cycles
   1  -240.87678     326.56        0.8248        -2.863      12
   2  -240.90915    320.889        0.7932        -2.275      12
   3  -240.95114    315.077        0.3157        -0.799      12
   4  -240.95739    314.409        0.0096        -0.001      14

VASP's OSZICAR for K3V5O14, on the final 5×3×3 k-mesh:
       N       E                     dE             d eps       ncg     rms          rms(c)
DAV:   1    -0.244693018819E+03   -0.24469E+03   -0.74307E+00  4608   0.665E+01    0.130E+01
DAV:   2    -0.243804259933E+03    0.88876E+00   -0.10509E+01  4752   0.725E+01    0.154E+01
DAV:   3    -0.240996211847E+03    0.28080E+01   -0.29577E+00  4400   0.533E+01    0.246E+00
DAV:   4    -0.240960754581E+03    0.35457E-01   -0.68550E-01  4872   0.865E+00    0.983E-01
DAV:   5    -0.240957265946E+03    0.34886E-02   -0.51494E-02  4824   0.289E+00    0.436E-01
DAV:   6    -0.240957709883E+03   -0.44394E-03   -0.78161E-03  5096   0.114E+00    0.267E-01
DAV:   7    -0.240957629758E+03    0.80125E-04   -0.20296E-03  4808   0.950E-01    0.195E-01
DAV:   8    -0.240957424188E+03    0.20557E-03   -0.73151E-04  4808   0.381E-01    0.990E-02
DAV:   9    -0.240957547866E+03   -0.12368E-03   -0.48881E-04  4704   0.349E-01    0.934E-02
DAV:  10    -0.240957436841E+03    0.11102E-03   -0.96777E-05  4232   0.184E-01    0.320E-02
DAV:  11    -0.240957425377E+03    0.11465E-04   -0.67610E-05  3784   0.109E-01    0.129E-02
DAV:  12    -0.240957424775E+03    0.60214E-06   -0.83534E-06  2392   0.526E-02
   1 F= -.24095742E+03 E0= -.24095742E+03  d E =-.966533E-13

RbV3O8, as DFT relaxed it:
P21/m; a 4.974, b 8.330, c 7.771, α 90.0, β 96.1, γ 90.0
Rb 2e 0.057 0.250 0.933
V 4f 0.436 0.553 0.685
V 2e 0.074 0.250 0.423
O 4f 0.109 0.598 0.734
O 4f 0.437 0.567 0.169
O 2e 0.131 0.750 0.432
O 2e 0.579 0.750 0.757
O 4f 0.686 0.913 0.506
Rb has 10 O at 2.85–3.31 Å; V has 5 O at 1.59–1.98 Å, not counting any longer bonds.

The relaxation of RbV3O8 on the coarser k-mesh, printed by the script:
step   energy/eV  volume/Å³  force/(eV/Å)  pressure/GPa  cycles
   1  -280.48129     330.75        0.9612        -3.117      14
   2  -280.50758    324.171        0.9666        -2.641      25
   3  -280.57467    317.552        0.0892         0.503      24
   4  -280.58244    321.032        0.0477        -0.021      25
   5  -280.58333    320.113        0.0071         -0.02      30

VASP's OSZICAR for RbV3O8, on the final 5×3×3 k-mesh:
       N       E                     dE             d eps       ncg     rms          rms(c)
DAV:   1    -0.285870185660E+03   -0.28587E+03   -0.82304E+00  7444   0.597E+01    0.166E+01
DAV:   2    -0.287376026072E+03   -0.15058E+01   -0.15728E+01  7808   0.934E+01    0.253E+01
DAV:   3    -0.280757374987E+03    0.66187E+01   -0.46235E+00  7224   0.729E+01    0.390E+00
DAV:   4    -0.280684712209E+03    0.72663E-01   -0.11712E+00  7352   0.769E+00    0.319E+00
DAV:   5    -0.280591021212E+03    0.93691E-01   -0.14157E-01  7816   0.834E+00    0.111E+00
DAV:   6    -0.280585102872E+03    0.59183E-02   -0.35149E-02  8008   0.280E+00    0.504E-01
DAV:   7    -0.280584760132E+03    0.34274E-03   -0.75519E-03  8040   0.903E-01    0.590E-01
DAV:   8    -0.280584574074E+03    0.18606E-03   -0.22851E-03  8064   0.581E-01    0.485E-01
DAV:   9    -0.280584232947E+03    0.34113E-03   -0.21746E-03  8032   0.712E-01    0.148E-01
DAV:  10    -0.280584151803E+03    0.81144E-04   -0.14955E-03  8064   0.381E-01    0.120E-01
DAV:  11    -0.280584104728E+03    0.47075E-04   -0.29901E-04  8008   0.258E-01    0.122E-01
DAV:  12    -0.280584106755E+03   -0.20268E-05   -0.77968E-05  6816   0.714E-02    0.124E-01
DAV:  13    -0.280584107254E+03   -0.49876E-06   -0.31415E-05  4936   0.967E-02
   1 F= -.28058411E+03 E0= -.28058411E+03  d E =-.213524E-44
